# Phonons of TiGe2 in DFT: BaTi4Ge8

Calculated with VASP (r²SCAN+rVV10) and phonopy.

## The displacements

| Run | Atom | Displacement (Å) | Energy above the undisplaced cell (meV) | Restoring force over displacement (eV/Å²) | Electronic steps |
| --- | --- | --- | --- | --- | --- |
| 1 | Ti 1 | 0.0099 0.0000 −0.0174 | 2.82 | 12.255 | 44 |
| 2 | Ti 1 | −0.0038 −0.0196 0.0000 | 1.78 | 8.751 | 58 |
| 3 | Ge 25 | −0.0200 −0.0000 0.0000 | 0.60 | 7.147 | 89 |
| 4 | Ge 25 | 0.0099 0.0000 −0.0174 | 1.85 | 8.541 | 40 |
| 5 | Ge 25 | −0.0038 −0.0196 0.0000 | 0.23 | 5.413 | 42 |
| 6 | Ti 1 | −0.0099 0.0000 0.0174 | 1.93 | 12.423 | 31 |
| 7 | Ge 25 | 0.0200 0.0000 0.0000 | 1.75 | 6.880 | 46 |
| 8 | Ge 25 | −0.0099 0.0000 0.0174 | 1.60 | 8.714 | 41 |
| 9 | Ge 25 | 0.0038 0.0196 0.0000 | 0.45 | 5.067 | 37 |
| 10 | Ti 1 | 0.0038 0.0196 0.0000 | 1.90 | 8.873 | 42 |

## The run that the report quotes

```
DAV:  25    -0.103495072602E+04    0.36701E-04   -0.45231E-05 15200   0.110E-01    0.843E-02
DAV:  26    -0.103495076621E+04   -0.40199E-04   -0.43954E-05  9896   0.204E-01    0.680E-02
DAV:  27    -0.103495106818E+04   -0.30197E-03   -0.63804E-04 13392   0.888E-01    0.749E-02
DAV:  28    -0.103495100027E+04    0.67909E-04   -0.48176E-05 13912   0.150E-01    0.663E-02
DAV:  29    -0.103495100854E+04   -0.82665E-05   -0.40077E-05 12152   0.428E-02    0.706E-02
DAV:  30    -0.103495102037E+04   -0.11828E-04   -0.88929E-06  9800   0.312E-02    0.709E-02
DAV:  31    -0.103495102008E+04    0.28932E-06   -0.48862E-06  7904   0.601E-02
   1 F= -.10349510E+04 E0= -.10349048E+04  d E =-.924874E-01
```

```
  FREE ENERGIE OF THE ION-ELECTRON SYSTEM (eV)
  ---------------------------------------------------
  free  energy   TOTEN  =     -1034.95102008 eV

  energy  without entropy=    -1034.85853267  energy(sigma->0) =    -1034.90477637
 POSITION                                       TOTAL-FORCE (eV/Angst)
 -----------------------------------------------------------------------------------
      1.24023    -10.72643     -6.55150         0.109204      0.000500     -0.206890
     -6.25075     -6.43586     -6.56887         0.000585      0.001142      0.016896
     -3.75045     -2.14529     -6.56887         0.000423      0.000051      0.016646
     -3.75045    -10.72643     -6.56887        -0.006844     -0.000865      0.017224
     -1.25015     -6.43586     -6.56887         0.000321     -0.000330      0.016447
      1.25015     -2.14529     -6.56887        -0.000018      0.000183      0.017033
     -1.25015    -10.72643     -2.18962        -0.002382     -0.001140      0.022481
     -8.75106     -6.43586     -2.18962         0.002240      0.000861      0.019345
     -6.25076     -2.14529     -2.18962         0.000985     -0.000510      0.017662
     -6.25075    -10.72643     -2.18962         0.001771     -0.001857      0.020105
     -3.75045     -6.43586     -2.18962         0.002776     -0.001021      0.019289
     -1.25015     -2.14529     -2.18962         0.000858      0.001462      0.017994
     -2.50030     -8.58115      0.00000        -0.002451      0.007737     -0.013080
    -10.00121     -4.29057      0.00000        -0.000903     -0.001988     -0.017239
     -7.50091     -0.00000      0.00000        -0.000856      0.002213     -0.015003
     -7.50091     -8.58115      0.00000        -0.000106      0.000973     -0.015622
     -5.00060     -4.29057      0.00000         0.000136     -0.000219     -0.017916
     -2.50030     -0.00000      0.00000         0.001013     -0.004466     -0.015239
     -0.00000     -8.58115     -4.37925        -0.004167     -0.007029     -0.013041
     -7.50091     -4.29057     -4.37925         0.002309     -0.001083     -0.017442
     -5.00060     -0.00000     -4.37925        -0.000795      0.003667     -0.015511
     -5.00060     -8.58115     -4.37925        -0.001532      0.000490     -0.016664
     -2.50030     -4.29057     -4.37925         0.001271     -0.000366     -0.017205
      0.00000     -0.00000     -4.37925        -0.002483     -0.003475     -0.016048
      1.25015     -4.99936     -6.56887        -0.013122      0.003828     -0.001378
     -6.25075     -0.70879     -6.56887        -0.012417      0.006533      0.004162
     -6.25075     -9.28993     -6.56887        -0.018173      0.007082      0.002583
     -3.75045     -4.99936     -6.56887        -0.012651      0.004359     -0.000492
     -1.25015     -0.70879     -6.56887        -0.015236      0.007010      0.002302
     -1.25015     -9.28993     -6.56887        -0.020075      0.009275      0.001525
     -1.25015     -4.99936     -2.18962        -0.011234      0.008371      0.001909
     -8.75106     -0.70879     -2.18962        -0.013936      0.005568      0.001019
     -8.75106     -9.28993     -2.18962        -0.009863      0.005619     -0.001450
     -6.25076     -4.99936     -2.18962        -0.011142      0.009043      0.002754
     -3.75045     -0.70879     -2.18962        -0.012913      0.005265     -0.000452
     -3.75045     -9.28993     -2.18962        -0.010705      0.004839     -0.002440
     -2.50030     -5.72707      0.00000         0.010254     -0.003115      0.005251
    -10.00121     -1.43650      0.00000         0.005920     -0.000903     -0.001410
    -10.00121    -10.01765      0.00000         0.008733     -0.004413      0.002616
     -7.50091     -5.72707      0.00000         0.009242     -0.002784      0.004780
     -5.00060     -1.43650      0.00000         0.007321     -0.003643     -0.001903
     -5.00060    -10.01765      0.00000         0.022098     -0.006635      0.029065
     -0.00000     -5.72707     -4.37925         0.006450     -0.002745     -0.000863
     -7.50091     -1.43650     -4.37925         0.008759     -0.004959      0.006350
     -7.50091    -10.01765     -4.37925         0.024325      0.002088      0.030213
     -5.00060     -5.72707     -4.37925         0.006545     -0.004193     -0.001826
     -2.50030     -1.43650     -4.37925         0.009820     -0.002490      0.006188
     -2.50030    -10.01765     -4.37925         0.008236     -0.000848      0.001641
     -2.50030    -11.43522      0.00000        -0.040123      0.013700      0.051908
    -10.00121     -7.14464      0.00000        -0.011290      0.005845      0.002046
     -7.50091     -2.85407      0.00000        -0.006922      0.003889     -0.004252
     -7.50091    -11.43522      0.00000        -0.009615      0.004415     -0.000167
     -5.00060     -7.14464      0.00000        -0.010600      0.004084      0.003553
     -2.50030     -2.85407      0.00000        -0.007644      0.004391     -0.004302
     -0.00000    -11.43522     -4.37925        -0.043219     -0.008976      0.058976
     -7.50091     -7.14464     -4.37925        -0.007421      0.005961     -0.004260
     -5.00060     -2.85407     -4.37925        -0.011107      0.005246      0.002416
     -5.00060    -11.43522     -4.37925        -0.009288      0.003381      0.000946
     -2.50030     -7.14464     -4.37925        -0.009606      0.004053     -0.005300
     -0.00000     -2.85407     -4.37925        -0.010035      0.005445      0.002597
      1.25015     -7.87236     -6.56887         0.010755     -0.004688      0.000895
     -6.25075     -3.58179     -6.56887         0.012095     -0.009841     -0.002029
     -6.25076    -12.16293     -6.56887         0.004416     -0.004391      0.002355
     -3.75045     -7.87236     -6.56887         0.008939     -0.006348      0.000915
     -1.25015     -3.58179     -6.56887         0.011872     -0.010048     -0.002544
     -1.25015    -12.16293     -6.56887         0.003319     -0.008955      0.002609
     -1.25015     -7.87236     -2.18962         0.010967     -0.006786     -0.000897
     -8.75106     -3.58179     -2.18962         0.008925     -0.005888      0.001625
     -8.75106    -12.16293     -2.18962         0.008955     -0.008651     -0.001092
     -6.25075     -7.87236     -2.18962         0.010502     -0.007841     -0.000189
     -3.75045     -3.58179     -2.18962         0.010108     -0.005433      0.001069
     -3.75045    -12.16293     -2.18962         0.008433     -0.009648     -0.001248
 -----------------------------------------------------------------------------------
    total drift:                               -0.091749      0.030754      0.042585
```

## Frequencies at the wave vectors that the supercell holds, in THz

(−0.333, −0.333, 0.000): 2.13 2.35 3.23 4.00 4.04 4.11 4.24 4.50 4.63 5.23 6.06 6.33 6.96 6.98 8.18 8.24 9.20 9.45

(0.000, 0.000, 0.500): 2.45 2.55 4.00 4.00 4.04 4.34 5.16 5.27 5.93 6.24 6.27 6.84 6.97 7.10 7.61 7.62 8.32 8.48

(0.167, −0.333, 0.500): 2.60 3.34 3.73 3.82 3.99 4.41 4.50 5.34 5.51 5.72 6.01 6.88 7.21 7.45 7.89 7.93 8.88 9.01

(0.500, 0.000, 0.000): 2.88 3.69 3.73 3.87 3.87 4.36 4.47 5.37 5.45 5.74 5.85 6.87 7.39 7.48 7.88 7.93 8.90 9.08

(0.333, 0.333, 0.500): 3.47 3.55 3.60 3.90 4.13 4.19 5.59 5.67 5.72 5.95 6.15 6.80 7.09 7.38 7.64 7.81 8.34 8.40

Further known sources of error: the electrons' incomplete convergence.
